# A search for the first reaction for S1: Ba2AuF7

Its self-consistent runs, the preliminary ones and those for corrections included. Energies and band edges depend on the cutoff and k-points, and different programs and functionals share no zero
| Program | Functional | Cutoff (eV) | Cell | Å³/atom | k-points | Energy (eV) | Pressure (GPa) | Largest force (eV/Å) |
| --- | --- | --- | --- | --- | --- | --- | --- | --- |
| VASP | r2scan+rvv10 (spin) | 500 | Ba1F2 | 19.762 | 10 | −45.63153 |  | 0.0000 |
| VASP | r2scan+rvv10 | 600 | Ba1F2 | 19.520 | 8 | −45.62520 | 0.014 | 0.0000 |
| VASP | r2scan+rvv10 | 600 | Ba1F2 | 19.520 | 20 | −45.62528 | −0.003 | 0.0000 |
| VASP | r2scan+rvv10 (spin) | 500 | Ba2Au4F16 | 16.713 | 6 | −343.55286 |  | 0.1483 |
| VASP | r2scan+rvv10 | 600 | Ba2Au4F16 | 15.686 | 6 | −343.65658 | 0.003 | 0.0116 |
| VASP | r2scan+rvv10 | 600 | Ba2Au4F16 | 15.686 | 14 | −343.65633 | −0.092 | 0.0125 |
| VASP | r2scan+rvv10 (spin) | 500 | Au2F1 | 15.579 | 71 | −103.07359 |  | 0.1469 |
| VASP | r2scan+rvv10 | 600 | Au2F1 | 15.214 | 98 | −103.15533 | 0.018 | 0.0067 |
| VASP | r2scan+rvv10 (spin) | 500 | Au2F1 | 15.214 | 266 | −103.11818 |  | 0.0329 |
| VASP | r2scan+rvv10 | 500 | Au2F1 | 15.214 | 266 | −103.11818 |  | 0.0338 |
| VASP | r2scan+rvv10 (spin) | 500 | Au2F1 | 15.214 | 266 | −103.11818 |  | 0.0294 |
| VASP | r2scan+rvv10 (spin) | 500 | Au4F2 | 15.214 | 133 | −206.23425 |  | 0.0339 |
| VASP | r2scan+rvv10 | 500 | Au2F1 | 15.214 | 266 | −103.11696 |  | 0.0368 |
| VASP | r2scan+rvv10 | 600 | Au2F1 | 15.214 | 1262 | −103.12452 | 0.379 | 0.0269 |
